# Optical properties: SiMo3H22, polymorph S2

The nominal charges in SiMo3H22 are Si +4, Mo +6 and H -1.

Optical properties of SiMo3H22 in polymorph S2
Structure: S2 (P1), 52 atoms
Method: independent electrons in r²SCAN+rVV10, with an assumed damping of 0.1 eV
Left out: excitons, local fields (not in the ±; a field response has them), transitions that need a phonon, spin–orbit coupling in the spectrum, bands over 25 eV up, off-diagonal parts between bands
Not reliable: VASP's plasma energy along an axis with only two k-points, where symmetry can cancel the velocity, and so the anisotropy and the infrared along it
Not in the ±: the smearing and the few k-points, which can lower or raise VASP's plasma energy, in other structures often by over 10%


VASP, squared plasma energy along x, y, z (eV²; no gap; filling smeared by 0.2 eV; no spin)
11×7×2: 3.557, 2.617, 0.000
12×7×2: 4.052, 2.625, 0.000
13×8×2: 4.023, 2.688, 0.000
mean: 3.877, 2.643, 0.000
no free electrons' plasma edge (ε₁ is already positive at 0.1 eV) along: z

First and highest prominent peaks of the mean ε₂ between bands from 0.3 to 10 eV
1.14 eV: 7.66
8.64 eV: 2.03

Highest prominent peak of the loss function below 25 eV
19.7 eV: 1.49

Colour of reflected daylight (CIELAB)
L* 54, a* 1, b* 3

Values (of the mean spectrum of three close k-meshes; ± is their scatter, and at least the last digit; the count along a₃ wasn't varied)
Plasma energy of the free electrons, as a root mean square (eV): 1.47 ± 0.03
Greatest principal plasma energy (eV): 1.97 ± 0.07
Plasma edge along x, where ε₁ first rises through zero (eV): 0.64 ± 0.03
Plasma edge along y, where ε₁ first rises through zero (eV): 0.42 ± 0.01
Reflectance at 193 nm (%): 10.3 ± 0.1
Reflectance at 450 nm (%): 20.7 ± 0.2
Reflectance at 589 nm (%): 22.7 ± 0.8
Reflectance at 1550 nm (%): 30.8 ± 0.7



Wall time and hardware
Rough PBE steps, only to start the orbitals (for the spectrum), in VASP at 600 eV, 52 atoms of S2 (P1), 39 k-points, 116 bands: 568 s on 16 CPU cores (AMD EPYC)
r²SCAN+rVV10, self-consistent (for the spectrum), in VASP at 600 eV, 52 atoms of S2 (P1), 39 k-points, 116 bands: 2023 s on 16 CPU cores (AMD EPYC)
r²SCAN+rVV10, dielectric function at the held density (for the spectrum), in VASP at 600 eV, 52 atoms of S2 (P1), 78 k-points, 256 bands: 2128 s on 16 CPU cores (AMD EPYC)
r²SCAN+rVV10, dielectric function at the held density (for the spectrum), in VASP at 600 eV, 52 atoms of S2 (P1), 86 k-points, 256 bands: 2482 s on 16 CPU cores (AMD EPYC)
r²SCAN+rVV10, dielectric function at the held density (for the spectrum), in VASP at 600 eV, 52 atoms of S2 (P1), 106 k-points, 256 bands: 3026 s on 16 CPU cores (AMD EPYC)

Further known sources of error: the limited number of empty bands.
